# HSE06 in a strained film for S1: TiRe6Si2O18

Its self-consistent runs, the preliminary ones and those for corrections included. Energies and band edges depend on the cutoff and k-points, and different programs and functionals share no zero. A gap that is reported also takes in k-points off these meshes
| Program | Functional | Cutoff (eV) | Cell | Å³/atom | k-points | Energy (eV) | Band edges on its mesh (eV) | Pressure (GPa) | Largest force (eV/Å) |
| --- | --- | --- | --- | --- | --- | --- | --- | --- | --- |
| Our DFT code | r2scan+rvv10 | 500 | Ti1Re6Si2O18 | 9.521 | 25 | −79287.93411 | 14.3327 14.5548 | −0.512 | 0.0019 |
| Our DFT code | r2scan+rvv10 | 500 | Ti1Re6Si2O18 | 9.657 | 25 | −79287.86294 | 14.0795 14.2912 | −4.898 | 0.0004 |
| Our DFT code | r2scan+rvv10 | 500 | Ti1Re6Si2O18 | 9.617 | 25 | −79287.88776 | 14.0965 14.3198 | −3.591 | 0.0007 |
| Our DFT code | r2scan+rvv10 | 500 | Ti1Re6Si2O18 | 9.468 | 25 | −79287.91860 | 14.4057 14.6361 | 1.304 | 0.0010 |
| Our DFT code | r2scan+rvv10 | 500 | Ti1Re6Si2O18 | 9.574 | 25 | −79287.90700 | 14.2582 14.4730 | −2.283 | 0.0008 |
| Our DFT code | hse06 | 500 | Ti1Re6Si2O18 | 9.521 | 9 | −79201.57456 | 13.8716 14.6954 |  |  |
| Our DFT code | hse06 (U for its start only) | 500 | Ti1Re6Si2O18 | 9.521 | 9 | −79201.57551 | 13.8717 14.6955 |  |  |
| Our DFT code | r2scan+rvv10 | 500 | Ti1Re6Si2O18 | 9.468 | 18 | −79287.91827 | 14.4257 14.6211 |  |  |
| Our DFT code | r2scan+rvv10 | 500 | Ti1Re6Si2O18 | 9.521 | 18 | −79287.93376 | 14.3520 14.5404 |  |  |
| Our DFT code | r2scan+rvv10 | 500 | Ti1Re6Si2O18 | 9.574 | 18 | −79287.90667 | 14.2768 14.4591 |  |  |
| Our DFT code | hse06 | 500 | Ti1Re6Si2O18 | 9.468 | 9 | −79201.59117 | 13.9267 14.7716 |  |  |
| Our DFT code | hse06 | 500 | Ti1Re6Si2O18 | 9.521 | 9 | −79201.57853 | 13.8678 14.6893 |  |  |
| Our DFT code | hse06 | 500 | Ti1Re6Si2O18 | 9.574 | 9 | −79201.52158 | 13.8084 14.6064 |  |  |
